# A shear to the peak of the stress for S2: TlPPo3

Its self-consistent runs, the preliminary ones and those for corrections included. Energies and band edges depend on the program, functional, cutoff and k-points
| Program | Functional | Cutoff (eV) | Cell | Å³/atom | k-points | Energy (eV) | Pressure (GPa) | Largest force (eV/Å) |
| --- | --- | --- | --- | --- | --- | --- | --- | --- |
| Our DFT code | r2scan+rvv10 | 500 | Tl8P8Po24 | 34.294 | 19 | −503358.79270 | −0.962 | 0.0081 |
| Our DFT code | r2scan+rvv10 | 500 | Tl8P8Po24 | 34.174 | 19 | −503358.73245 | −0.009 | 0.0045 |
| Our DFT code | r2scan+rvv10 | 500 | Tl8P8Po24 | 34.197 | 38 | −503358.75510 | 0.000 | 0.0048 |
| Our DFT code | r2scan+rvv10 | 500 | Tl8P8Po24 | 34.197 | 31 | −503358.72938 | 0.015 | 0.0006 |
| Our DFT code | r2scan+rvv10 | 500 | Tl8P8Po24 | 34.539 | 31 | −503358.69380 | −0.384 | 0.0019 |
| Our DFT code | r2scan+rvv10 | 500 | Tl8P8Po24 | 34.539 | 31 | −503358.70518 | −0.260 | 0.0013 |
| Our DFT code | r2scan+rvv10 | 500 | Tl8P8Po24 | 34.539 | 31 | −503358.70292 | −0.233 | 0.0014 |
| Our DFT code | r2scan+rvv10 | 500 | Tl8P8Po24 | 34.197 | 31 | −503358.73112 | 0.010 | 0.0010 |
| Our DFT code | r2scan+rvv10 | 500 | Tl8P8Po24 | 34.197 | 31 | −503358.72792 | 0.030 | 0.0015 |
| Our DFT code | r2scan+rvv10 | 500 | Tl8P8Po24 | 34.191 | 31 | −503358.73182 | 0.000 | 0.0007 |
| Our DFT code | r2scan+rvv10 | 500 | Tl8P8Po24 | 34.171 | 31 | −503358.70189 | −0.051 | 0.0016 |
| Our DFT code | r2scan+rvv10 | 500 | Tl8P8Po24 | 34.171 | 31 | −503358.70869 | −0.000 | 0.0020 |
| Our DFT code | r2scan+rvv10 | 500 | Tl8P8Po24 | 34.175 | 31 | −503358.70956 | 0.002 | 0.0019 |
| Our DFT code | r2scan+rvv10 | 500 | Tl8P8Po24 | 34.176 | 31 | −503358.70941 | −0.000 | 0.0016 |
| Our DFT code | r2scan+rvv10 | 500 | Tl8P8Po24 | 34.157 | 31 | −503358.62104 | 0.044 | 0.0011 |
| Our DFT code | r2scan+rvv10 | 500 | Tl8P8Po24 | 34.201 | 31 | −503358.62155 | 0.002 | 0.0018 |
| Our DFT code | r2scan+rvv10 | 500 | Tl8P8Po24 | 34.203 | 31 | −503358.62139 | −0.000 | 0.0018 |
| Our DFT code | r2scan+rvv10 | 500 | Tl8P8Po24 | 34.230 | 31 | −503358.66374 | −0.035 | 0.0176 |
| Our DFT code | r2scan+rvv10 | 500 | Tl8P8Po24 | 34.230 | 31 | −503358.66408 | −0.037 | 0.0011 |
| Our DFT code | r2scan+rvv10 | 500 | Tl8P8Po24 | 34.199 | 31 | −503358.67556 | 0.001 | 0.0012 |
| Our DFT code | r2scan+rvv10 | 500 | Tl8P8Po24 | 34.194 | 31 | −503358.67610 | 0.005 | 0.0014 |
| Our DFT code | r2scan+rvv10 | 500 | Tl8P8Po24 | 34.201 | 31 | −503358.67630 | 0.001 | 0.0011 |
